# A shear to the peak of the stress for S1: K3CrB2O6

Its self-consistent runs, the preliminary ones and those for corrections included. Energies and band edges depend on the cutoff and k-points, and different programs and functionals share no zero. A gap that is reported also takes in k-points off these meshes
| Program | Functional | Cutoff (eV) | Cell | Å³/atom | k-points | Energy (eV) | Band edges on its mesh (eV) | Pressure (GPa) | Largest force (eV/Å) |
| --- | --- | --- | --- | --- | --- | --- | --- | --- | --- |
| Our DFT code | r2scan+rvv10 (spin) | 500 | K6Cr2B4O12 | 13.269 | 17 | −23484.98559 | 6.1361 9.4174 | 0.116 | 0.0770 |
| Our DFT code | r2scan+rvv10 (spin) | 500 | K6Cr2B4O12 | 13.293 | 17 | −23484.98671 | 6.1254 9.4017 | −0.004 | 0.0116 |
| Our DFT code | r2scan+rvv10 (spin) | 500 | K6Cr2B4O12 | 13.293 | 48 | −23484.98673 | 6.1282 9.4018 | −0.004 | 0.0116 |
| Our DFT code | r2scan+rvv10 (spin) | 500 | K6Cr2B4O12 | 13.293 | 20 | −23484.98302 | 6.1190 9.3826 | −0.069 | 0.0012 |
| Our DFT code | r2scan+rvv10 (spin) | 500 | K6Cr2B4O12 | 13.426 | 20 | −23484.97466 | 6.0235 9.2726 | −0.657 | 0.0024 |
| Our DFT code | r2scan+rvv10 (spin) | 500 | K6Cr2B4O12 | 13.426 | 20 | −23484.96852 | 5.9867 9.2456 | −0.712 | 0.0015 |
| Our DFT code | r2scan+rvv10 (spin) | 500 | K6Cr2B4O12 | 13.426 | 20 | −23484.97286 | 6.0190 9.2686 | −0.607 | 0.0011 |
| Our DFT code | r2scan+rvv10 (spin) | 500 | K6Cr2B4O12 | 13.280 | 20 | −23484.98349 | 6.1372 9.4001 | 0.004 | 0.0018 |
| Our DFT code | r2scan+rvv10 (spin) | 500 | K6Cr2B4O12 | 13.280 | 20 | −23484.98350 | 6.1360 9.3986 | −0.003 | 0.0021 |
| Our DFT code | r2scan+rvv10 (spin) | 500 | K6Cr2B4O12 | 13.280 | 20 | −23484.98350 | 6.1361 9.3987 | −0.002 | 0.0024 |
| Our DFT code | r2scan+rvv10 (spin) | 500 | K6Cr2B4O12 | 13.240 | 20 | −23484.92948 | 6.1776 9.4060 | 0.125 | 0.0009 |
| Our DFT code | r2scan+rvv10 (spin) | 500 | K6Cr2B4O12 | 13.277 | 20 | −23484.93021 | 6.1461 9.3707 | −0.041 | 0.0016 |
| Our DFT code | r2scan+rvv10 (spin) | 500 | K6Cr2B4O12 | 13.273 | 20 | −23484.93037 | 6.1462 9.3717 | −0.029 | 0.0008 |
| Our DFT code | r2scan+rvv10 (spin) | 500 | K6Cr2B4O12 | 13.265 | 20 | −23484.93034 | 6.1494 9.3765 | 0.002 | 0.0007 |
| Our DFT code | r2scan+rvv10 (spin) | 500 | K6Cr2B4O12 | 13.244 | 20 | −23484.75416 | 6.1801 9.3644 | 0.179 | 0.0021 |
| Our DFT code | r2scan+rvv10 (spin) | 500 | K6Cr2B4O12 | 13.283 | 20 | −23484.75460 | 6.1445 9.3242 | 0.005 | 0.0017 |
| Our DFT code | r2scan+rvv10 (spin) | 500 | K6Cr2B4O12 | 13.301 | 20 | −23484.47252 | 6.1551 9.2903 | 0.172 | 0.0017 |
| Our DFT code | r2scan+rvv10 (spin) | 500 | K6Cr2B4O12 | 13.341 | 20 | −23484.47220 | 6.1234 9.2532 | 0.022 | 0.0013 |
| Our DFT code | r2scan+rvv10 (spin) | 500 | K6Cr2B4O12 | 13.347 | 20 | −23484.47229 | 6.1192 9.2480 | −0.001 | 0.0015 |
| Our DFT code | r2scan+rvv10 (spin) | 500 | K6Cr2B4O12 | 13.410 | 20 | −23484.12363 | 6.1260 9.2069 | 0.214 | 0.0035 |
| Our DFT code | r2scan+rvv10 (spin) | 500 | K6Cr2B4O12 | 13.465 | 20 | −23484.12455 | 6.0873 9.1625 | 0.070 | 0.0100 |
| Our DFT code | r2scan+rvv10 (spin) | 500 | K6Cr2B4O12 | 13.499 | 20 | −23484.12511 | 6.0691 9.1427 | 0.009 | 0.0109 |
| Our DFT code | r2scan+rvv10 (spin) | 500 | K6Cr2B4O12 | 13.647 | 20 | −23483.80869 | 6.0356 9.0611 | 0.041 | 0.0093 |
| Our DFT code | r2scan+rvv10 (spin) | 500 | K6Cr2B4O12 | 13.724 | 20 | −23483.82216 | 5.9976 9.0285 | 0.033 | 0.0053 |
| Our DFT code | r2scan+rvv10 (spin) | 500 | K6Cr2B4O12 | 13.805 | 20 | −23483.82916 | 5.9513 8.9867 | −0.019 | 0.0117 |
| Our DFT code | r2scan+rvv10 (spin) | 500 | K6Cr2B4O12 | 13.824 | 20 | −23483.83102 | 5.9455 8.9836 | 0.008 | 0.0067 |
| Our DFT code | r2scan+rvv10 (spin) | 500 | K6Cr2B4O12 | 13.840 | 20 | −23483.83203 | 5.9374 8.9759 | −0.005 | 0.0114 |
| Our DFT code | r2scan+rvv10 (spin) | 500 | K6Cr2B4O12 | 13.424 | 20 | −23484.30077 | 6.0878 9.1892 | −0.032 | 0.0073 |
| Our DFT code | r2scan+rvv10 (spin) | 500 | K6Cr2B4O12 | 13.412 | 20 | −23484.30163 | 6.0919 9.1950 | −0.022 | 0.0064 |
| Our DFT code | r2scan+rvv10 (spin) | 500 | K6Cr2B4O12 | 13.405 | 20 | −23484.30151 | 6.0984 9.2032 | 0.011 | 0.0112 |
| Our DFT code | r2scan+rvv10 (spin) | 500 | K6Cr2B4O12 | 13.574 | 20 | −23483.95957 | 6.0567 9.1063 | 0.078 | 0.0046 |
| Our DFT code | r2scan+rvv10 (spin) | 500 | K6Cr2B4O12 | 13.624 | 20 | −23483.96077 | 6.0275 9.0763 | 0.012 | 0.0043 |
| Our DFT code | r2scan+rvv10 (spin) | 500 | K6Cr2B4O12 | 13.644 | 20 | −23483.96098 | 6.0176 9.0675 | 0.001 | 0.0019 |
| Our DFT code | r2scan+rvv10 (spin) | 500 | K6Cr2B4O12 | 13.376 | 20 | −23484.38854 | 6.1071 9.2227 | −0.009 | 0.0058 |
